# Phonons of S16 in DFT: KAsPo3

Calculated with VASP (r²SCAN+rVV10) and phonopy.

## The displacements

| Run | Atom | Displacement (Å) | Energy above the undisplaced cell (meV) | Restoring force over displacement (eV/Å²) | Electronic steps |
| --- | --- | --- | --- | --- | --- |
| 1 | K 1 | −0.0115 0.0044 0.0157 | 0.24 | 1.279 | 14 |
| 2 | K 1 | −0.0083 0.0097 −0.0154 | 0.22 | 0.872 | 12 |
| 3 | K 1 | −0.0155 −0.0127 0.0001 | 0.31 | 1.343 | 11 |
| 4 | K 4 | −0.0115 0.0044 0.0157 | 0.12 | 1.216 | 12 |
| 5 | K 4 | −0.0083 0.0097 −0.0154 | 0.35 | 1.585 | 13 |
| 6 | K 4 | −0.0155 −0.0127 0.0001 | 0.46 | 2.234 | 12 |
| 7 | As 7 | −0.0115 0.0044 0.0157 | 1.41 | 7.262 | 11 |
| 8 | As 7 | −0.0083 0.0097 −0.0154 | 1.23 | 5.916 | 12 |
| 9 | As 7 | −0.0155 −0.0127 0.0001 | 1.11 | 7.376 | 12 |
| 10 | As 10 | −0.0115 0.0044 0.0157 | 1.35 | 7.879 | 12 |
| 11 | As 10 | −0.0083 0.0097 −0.0154 | 1.18 | 6.359 | 11 |
| 12 | As 10 | −0.0155 −0.0127 0.0001 | 1.92 | 7.860 | 12 |
| 13 | Po 13 | −0.0115 0.0044 0.0157 | 0.44 | 3.766 | 13 |
| 14 | Po 13 | −0.0083 0.0097 −0.0154 | 1.17 | 3.532 | 12 |
| 15 | Po 13 | −0.0155 −0.0127 0.0001 | 1.03 | 3.958 | 11 |
| 16 | Po 16 | −0.0115 0.0044 0.0157 | 0.78 | 3.576 | 12 |
| 17 | Po 16 | −0.0083 0.0097 −0.0154 | 0.70 | 5.151 | 12 |
| 18 | Po 16 | −0.0155 −0.0127 0.0001 | 0.62 | 2.470 | 11 |
| 19 | Po 19 | −0.0115 0.0044 0.0157 | −0.06 | 2.666 | 11 |
| 20 | Po 19 | −0.0083 0.0097 −0.0154 | 0.16 | 2.639 | 12 |
| 21 | Po 19 | −0.0155 −0.0127 0.0001 | 0.63 | 4.947 | 14 |
| 22 | Po 22 | −0.0115 0.0044 0.0157 | 1.07 | 3.870 | 12 |
| 23 | Po 22 | −0.0083 0.0097 −0.0154 | 0.49 | 2.539 | 11 |
| 24 | Po 22 | −0.0155 −0.0127 0.0001 | 0.42 | 3.432 | 11 |
| 25 | Po 25 | −0.0115 0.0044 0.0157 | 1.49 | 4.526 | 11 |
| 26 | Po 25 | −0.0083 0.0097 −0.0154 | 1.53 | 4.796 | 13 |
| 27 | Po 25 | −0.0155 −0.0127 0.0001 | 1.17 | 4.930 | 14 |
| 28 | Po 28 | −0.0115 0.0044 0.0157 | 1.08 | 3.784 | 12 |
| 29 | Po 28 | −0.0083 0.0097 −0.0154 | 0.47 | 3.955 | 13 |
| 30 | Po 28 | −0.0155 −0.0127 0.0001 | 0.80 | 3.725 | 12 |
| 31 | K 1 | 0.0115 −0.0044 −0.0157 | 0.27 | 1.307 | 12 |
| 32 | K 1 | 0.0083 −0.0097 0.0154 | 0.11 | 0.863 | 11 |
| 33 | K 1 | 0.0155 0.0127 −0.0001 | 0.21 | 1.285 | 12 |
| 34 | K 4 | 0.0115 −0.0044 −0.0157 | 0.34 | 1.125 | 12 |
| 35 | K 4 | 0.0083 −0.0097 0.0154 | 0.28 | 1.561 | 11 |
| 36 | K 4 | 0.0155 0.0127 −0.0001 | 0.44 | 2.275 | 12 |
| 37 | As 7 | 0.0115 −0.0044 −0.0157 | 1.53 | 7.401 | 13 |
| 38 | As 7 | 0.0083 −0.0097 0.0154 | 1.18 | 6.041 | 11 |
| 39 | As 7 | 0.0155 0.0127 −0.0001 | 1.88 | 7.614 | 12 |
| 40 | As 10 | 0.0115 −0.0044 −0.0157 | 1.75 | 7.639 | 13 |
| 41 | As 10 | 0.0083 −0.0097 0.0154 | 1.39 | 6.489 | 12 |
| 42 | As 10 | 0.0155 0.0127 −0.0001 | 1.16 | 7.481 | 12 |
| 43 | Po 13 | 0.0115 −0.0044 −0.0157 | 1.04 | 3.622 | 11 |
| 44 | Po 13 | 0.0083 −0.0097 0.0154 | 0.25 | 3.548 | 12 |
| 45 | Po 13 | 0.0155 0.0127 −0.0001 | 0.56 | 3.987 | 11 |
| 46 | Po 16 | 0.0115 −0.0044 −0.0157 | 0.66 | 3.601 | 12 |
| 47 | Po 16 | 0.0083 −0.0097 0.0154 | 1.29 | 4.766 | 13 |
| 48 | Po 16 | 0.0155 0.0127 −0.0001 | 0.38 | 2.487 | 11 |
| 49 | Po 19 | 0.0115 −0.0044 −0.0157 | 1.15 | 2.716 | 13 |
| 50 | Po 19 | 0.0083 −0.0097 0.0154 | 0.87 | 2.456 | 12 |
| 51 | Po 19 | 0.0155 0.0127 −0.0001 | 1.31 | 4.772 | 12 |
| 52 | Po 22 | 0.0115 −0.0044 −0.0157 | 0.49 | 3.929 | 12 |
| 53 | Po 22 | 0.0083 −0.0097 0.0154 | 0.54 | 2.584 | 12 |
| 54 | Po 22 | 0.0155 0.0127 −0.0001 | 0.97 | 3.497 | 12 |
| 55 | Po 25 | 0.0115 −0.0044 −0.0157 | 0.30 | 4.424 | 12 |
| 56 | Po 25 | 0.0083 −0.0097 0.0154 | 0.43 | 4.973 | 12 |
| 57 | Po 25 | 0.0155 0.0127 −0.0001 | 0.84 | 5.125 | 11 |
| 58 | Po 28 | 0.0115 −0.0044 −0.0157 | 0.41 | 3.655 | 12 |
| 59 | Po 28 | 0.0083 −0.0097 0.0154 | 1.17 | 4.176 | 12 |
| 60 | Po 28 | 0.0155 0.0127 −0.0001 | 0.68 | 3.618 | 12 |

## The run that the report quotes

```
DAV:   6    -0.120275745636E+04   -0.20255E-03   -0.35888E-03  7016   0.288E-01    0.299E-01
DAV:   7    -0.120275748433E+04   -0.27973E-04   -0.48287E-04  6528   0.258E-01    0.125E-01
DAV:   8    -0.120275750788E+04   -0.23547E-04   -0.24541E-04  6264   0.135E-01    0.387E-02
DAV:   9    -0.120275750963E+04   -0.17562E-05   -0.95004E-05  6536   0.693E-02    0.173E-02
DAV:  10    -0.120275750736E+04    0.22706E-05   -0.20140E-05  5168   0.309E-02    0.797E-03
DAV:  11    -0.120275750538E+04    0.19813E-05   -0.65652E-06  3160   0.280E-02    0.341E-03
DAV:  12    -0.120275750531E+04    0.69776E-07   -0.38417E-06  3472   0.150E-02
   1 F= -.12027575E+04 E0= -.12027575E+04  d E =-.429079E-26
```

```
  FREE ENERGIE OF THE ION-ELECTRON SYSTEM (eV)
  ---------------------------------------------------
  free  energy   TOTEN  =     -1202.75750531 eV

  energy  without entropy=    -1202.75750531  energy(sigma->0) =    -1202.75750531
 POSITION                                       TOTAL-FORCE (eV/Angst)
 -----------------------------------------------------------------------------------
     -6.42236     -3.84368      0.55662         0.003194      0.000658      0.003979
    -10.27802      3.42621      0.55130         0.002182     -0.000040      0.003683
    -12.79050     -3.84107      0.57245         0.004589     -0.002257      0.004322
     -5.95519     -0.57602      3.61978        -0.002046      0.001620      0.004325
    -12.78895     -2.81658     -4.39103        -0.001066      0.002800      0.005127
    -12.32332     -0.57341      3.63561        -0.001624      0.002026      0.003728
    -15.86021     -0.73630     -0.06563        -0.133138     -0.016940      0.004490
     -9.49207     -0.73891     -0.08147        -0.011057     -0.014572     -0.001445
     -3.12393     -0.74151     -0.09730        -0.011439     -0.013653     -0.001960
    -13.44155     -0.42264     -0.25996         0.137838      0.106910      0.012838
     -7.05793     -0.41258     -0.27586         0.001152      0.025035      0.008542
     -6.59231      1.83059      7.75079         0.000275      0.026143      0.009205
     -7.18217      4.16244     -1.51500         0.010498     -0.003961      0.023562
     -9.69465     -3.10484     -1.49385         0.010980      0.002867      0.026236
     -9.22902     -0.86167      6.53280         0.011382      0.001264      0.027758
     -7.09134      3.03948     -5.64772        -0.004436      0.006631     -0.013939
    -15.50634     -1.98202      2.41591        -0.001704      0.009087     -0.006939
     -9.13820     -1.98463      2.40008        -0.003840      0.012666     -0.010268
    -10.22029      1.34810     -2.65567        -0.039723      0.014308      0.012336
     -3.85215      1.34549     -2.67150        -0.036239      0.018161      0.006896
    -12.26715     -3.67601      5.39213        -0.034963      0.015772      0.005456
    -13.47637      1.89455      1.16969        -0.005430     -0.068534     -0.039081
     -7.10823      1.89194      1.15385         0.000094     -0.021484     -0.015221
     -9.62071     -5.37534      1.17501        -0.000248     -0.023016     -0.013426
     -6.75443      0.54819     -2.86450         0.036416     -0.029880     -0.002915
     -6.28880      2.79136      5.16214         0.035543     -0.029602     -0.004555
    -13.12256      0.55080     -2.84867         0.027621     -0.040203      0.011269
     -7.10294      5.88592     -4.12632         0.002130      0.008251     -0.020125
     -9.61542     -1.38136     -4.10517         0.003220      0.006863     -0.022699
     -9.14979      0.86181      3.92148        -0.000162      0.003079     -0.021177
 -----------------------------------------------------------------------------------
    total drift:                               -0.001141      0.002113     -0.000664
```

## Frequencies at the wave vectors that the supercell holds, in THz

(−0.333, 0.333, −0.333): 0.59 0.73 0.81 0.92 1.05 1.11 1.18 1.26 1.39 1.49 1.66 1.69 1.81 1.92 1.96 2.10 2.29 2.39 2.49 2.59 2.86 3.28 3.61 3.66 4.21 4.59 4.97 5.22 5.40 7.33

Further known sources of error: the phonons' missing dipole–dipole term.
